# A search for the first reaction for S1: Ba4SnW3O14

Its self-consistent runs, the preliminary ones and those for corrections included. Energies and band edges depend on the cutoff and k-points, and different programs and functionals share no zero
| Program | Functional | Cutoff (eV) | Cell | Å³/atom | k-points | Energy (eV) | Pressure (GPa) | Largest force (eV/Å) |
| --- | --- | --- | --- | --- | --- | --- | --- | --- |
| VASP | r2scan+rvv10 (spin) | 500 | Ba1Sn1O3 | 14.081 | 10 | −81.70146 |  | 0.0000 |
| VASP | r2scan+rvv10 | 600 | Ba1Sn1O3 | 13.992 | 8 | −81.70229 | 0.021 | 0.0000 |
| VASP | r2scan+rvv10 | 600 | Ba1Sn1O3 | 13.992 | 20 | −81.71220 | 0.075 | 0.0000 |
| VASP | r2scan+rvv10 (spin) | 500 | Ba6W4O18 | 14.838 | 6 | −563.83253 |  | 0.0820 |
| VASP | r2scan+rvv10 | 600 | Ba6W4O18 | 14.630 | 6 | −563.89474 | −0.031 | 0.0174 |
| VASP | r2scan+rvv10 | 600 | Ba6W4O18 | 14.630 | 12 | −563.89476 | −0.027 | 0.0175 |
| VASP | r2scan+rvv10 (spin) | 500 | Ba2W2O8 | 16.883 | 8 | −241.88504 |  | 0.1497 |
| VASP | r2scan+rvv10 | 600 | Ba2W2O8 | 16.572 | 5 | −241.91965 | −0.151 | 0.0100 |
| VASP | r2scan+rvv10 | 600 | Ba2W2O8 | 16.572 | 24 | −241.92040 | −0.120 | 0.0096 |
| VASP | r2scan+rvv10 | 600 | O1H2 | 650.000 | 1 | −15.06425 | −0.002 | 0.0013 |
| VASP | r2scan+rvv10 | 600 | O1H2 | 650.000 | 1 | −15.06426 | −0.002 | 0.0012 |
| VASP | r2scan+rvv10 (spin) | 500 | H24O12 | 7.553 | 6 | −189.25167 |  | 0.1471 |
| VASP | r2scan+rvv10 | 600 | H24O12 | 7.623 | 6 | −189.36404 | 0.038 | 0.0119 |
| VASP | r2scan+rvv10 | 600 | H24O12 | 7.623 | 16 | −189.36406 | −0.232 | 0.0119 |
| VASP | r2scan+rvv10 (spin) | 500 | H24O12 | 7.799 | 6 | −189.14530 |  | 0.1302 |
| VASP | r2scan+rvv10 | 600 | H24O12 | 7.701 | 6 | −189.29031 | 0.011 | 0.0062 |
| VASP | r2scan+rvv10 | 600 | H24O12 | 7.701 | 18 | −189.29003 | −0.193 | 0.0065 |
| VASP | r2scan+rvv10 (spin) | 500 | H8O4 | 6.227 | 12 | −63.04217 |  | 0.1829 |
| VASP | r2scan+rvv10 | 600 | H8O4 | 6.065 | 12 | −63.09342 | 0.128 | 0.0228 |
| VASP | r2scan+rvv10 | 600 | H8O4 | 6.065 | 40 | −63.09322 | −0.156 | 0.0229 |
| VASP | r2scan+rvv10 (spin) | 500 | Ba4Sn4H24O24 | 10.699 | 6 | −517.22896 |  | 0.2515 |
| VASP | r2scan+rvv10 | 600 | Ba4Sn4H24O24 | 10.114 | 4 | −517.64691 | −0.017 | 0.0187 |
| VASP | r2scan+rvv10 | 600 | Ba4Sn4H24O24 | 10.114 | 14 | −517.64740 | −0.114 | 0.0185 |
| VASP | r2scan+rvv10 (spin) | 500 | Ba2W2O8 | 16.811 | 14 | −241.83627 |  | 0.5511 |
| VASP | r2scan+rvv10 | 600 | Ba2W2O8 | 16.542 | 8 | −241.91957 | −0.037 | 0.0166 |
| VASP | r2scan+rvv10 | 600 | Ba2W2O8 | 16.542 | 40 | −241.92045 | −0.040 | 0.0167 |
| VASP | r2scan+rvv10 (spin) | 500 | Ba4Sn2H16O16 | 11.146 | 7 | −370.16058 |  | 0.1677 |
| VASP | r2scan+rvv10 | 600 | Ba4Sn2H16O16 | 10.790 | 5 | −370.34891 | 0.034 | 0.0331 |
| VASP | r2scan+rvv10 | 600 | Ba4Sn2H16O16 | 10.790 | 24 | −370.35150 | −0.002 | 0.0325 |
